# Excerpts of the DFT runs: K2NaCa6Ta6Tl2CuO24

Calculated with VASP (r²SCAN+rVV10).

The nominal charges in K2NaCa6Ta6Tl2CuO24 are K +1, Na +1, Ca +2, Ta +5, Tl +1, Cu +1 and O -2.

VASP, the last line of OSZICAR for every state that had DFT:
polymorph S98, state S98, 42 atoms: 1 F= -.76995769E+03 E0= -.76995769E+03  d E =-.127119E-13
    E0 / atoms = -769.95769 / 42 = -18.33233 eV
polymorph S2, state S2, 42 atoms: 1 F= -.76957733E+03 E0= -.76957733E+03  d E =-.161394E-43
    E0 / atoms = -769.57733 / 42 = -18.32327 eV
polymorph F1, state F1-1, 42 atoms: 1 F= -.76956728E+03 E0= -.76956728E+03  d E =-.231779E-21
    E0 / atoms = -769.56728 / 42 = -18.32303 eV
polymorph S5, state S5, 42 atoms: 1 F= -.76955637E+03 E0= -.76955637E+03  d E =-.316930E-90
    E0 / atoms = -769.55637 / 42 = -18.32277 eV
polymorph F2, state F2-1, 42 atoms: 1 F= -.76955522E+03 E0= -.76955522E+03  d E =-.283274E-34
    E0 / atoms = -769.55522 / 42 = -18.32274 eV
polymorph F2, state F3-1, 42 atoms: 1 F= -.76955531E+03 E0= -.76955531E+03  d E =-.557157E-21
    E0 / atoms = -769.55531 / 42 = -18.32275 eV
polymorph F3, state F2-4, 42 atoms: 1 F= -.76951005E+03 E0= -.76951005E+03  d E =-.525069E-57
    E0 / atoms = -769.51005 / 42 = -18.32167 eV
polymorph F3, state F3-4, 42 atoms: 1 F= -.76950986E+03 E0= -.76950986E+03  d E =-.237701E-39
    E0 / atoms = -769.50986 / 42 = -18.32166 eV
polymorph S5, state S7, 42 atoms: 1 F= -.76950572E+03 E0= -.76950572E+03  d E =-.481271E-27
    E0 / atoms = -769.50572 / 42 = -18.32156 eV
polymorph F1, state F1-19, 42 atoms: 1 F= -.76950529E+03 E0= -.76950529E+03  d E =-.754725-109
    E0 / atoms = -769.50529 / 42 = -18.32155 eV
polymorph S26, state S20, 42 atoms: 1 F= -.76946110E+03 E0= -.76946110E+03  d E =-.138552E-35
    E0 / atoms = -769.46110 / 42 = -18.32050 eV
polymorph S26, state S26, 42 atoms: 1 F= -.76943989E+03 E0= -.76943989E+03  d E =-.244604E-37
    E0 / atoms = -769.43989 / 42 = -18.32000 eV
polymorph S18, state S18, 42 atoms: 1 F= -.76942521E+03 E0= -.76942521E+03  d E =-.202812E-31
    E0 / atoms = -769.42521 / 42 = -18.31965 eV
polymorph F1, state F1-36, 42 atoms: 1 F= -.76941672E+03 E0= -.76941672E+03  d E =-.126366-106
    E0 / atoms = -769.41672 / 42 = -18.31945 eV
polymorph S19, state S19, 42 atoms: 1 F= -.76941347E+03 E0= -.76941347E+03  d E =-.357169E-34
    E0 / atoms = -769.41347 / 42 = -18.31937 eV
polymorph F1, state F1-73, 42 atoms: 1 F= -.76932907E+03 E0= -.76932907E+03  d E =-.370859E-96
    E0 / atoms = -769.32907 / 42 = -18.31736 eV
polymorph F3, state F3-22, 42 atoms: 1 F= -.76923752E+03 E0= -.76923752E+03  d E =-.173124E-45
    E0 / atoms = -769.23752 / 42 = -18.31518 eV
polymorph F1, state F1-SQS, 42 atoms: 1 F= -.76919329E+03 E0= -.76919329E+03  d E =-.811826E-68
    E0 / atoms = -769.19329 / 42 = -18.31413 eV
polymorph F2, state F2-29, 42 atoms: 1 F= -.76919159E+03 E0= -.76919159E+03  d E =-.656503E-25
    E0 / atoms = -769.19159 / 42 = -18.31409 eV
polymorph S804, state S804, 42 atoms: 1 F= -.76868746E+03 E0= -.76868746E+03  d E =-.160477E-40
    E0 / atoms = -768.68746 / 42 = -18.30208 eV

VASP's OSZICAR for state S98:
       N       E                     dE             d eps       ncg     rms          rms(c)
DAV:   1    -0.773109741885E+03   -0.77311E+03   -0.30716E+01 11392   0.337E+01    0.902E+01
DAV:   2    -0.770467116763E+03    0.26426E+01   -0.22951E+01 11784   0.385E+01    0.595E+01
DAV:   3    -0.772066782866E+03   -0.15997E+01   -0.24887E+01 10944   0.221E+01    0.352E+01
DAV:   4    -0.769757324000E+03    0.23095E+01   -0.69779E+00 10688   0.315E+01    0.691E+00
DAV:   5    -0.770076519454E+03   -0.31920E+00   -0.29622E+00 14272   0.494E+00    0.961E+00
DAV:   6    -0.769950538069E+03    0.12598E+00   -0.10233E+00 11184   0.466E+00    0.197E+00
DAV:   7    -0.769962201748E+03   -0.11664E-01   -0.13636E-01 13416   0.191E+00    0.489E+00
DAV:   8    -0.769957509732E+03    0.46920E-02   -0.41613E-02 12888   0.135E+00    0.152E+00
DAV:   9    -0.769957747570E+03   -0.23784E-03   -0.11921E-02 12960   0.713E-01    0.752E-01
DAV:  10    -0.769957663859E+03    0.83711E-04   -0.53138E-03 11304   0.444E-01    0.617E-01
DAV:  11    -0.769957688827E+03   -0.24968E-04   -0.12444E-03 11720   0.178E-01    0.155E-01
DAV:  12    -0.769957701903E+03   -0.13075E-04   -0.24941E-04 10736   0.842E-02    0.208E-01
DAV:  13    -0.769957694796E+03    0.71069E-05   -0.85119E-05  9616   0.512E-02
   1 F= -.76995769E+03 E0= -.76995769E+03  d E =-.127119E-13

VASP's OUTCAR for state S98, positions and forces, with the atoms in the order O O O O O O O O O O O O O O O O O O O O O O O O Na K K Ca Ca Ca Ca Ca Ca Cu Ta Ta Ta Ta Ta Ta Tl Tl:
 POSITION                                       TOTAL-FORCE (eV/Angst)
 -----------------------------------------------------------------------------------
      2.88769      1.76505      6.44757         0.001802      0.003870      0.002522
      2.94945     -1.41425      6.77644        -0.001230     -0.002463     -0.003278
      2.98030     -0.28351      3.88295         0.004079     -0.005616     -0.000020
      1.40156      5.38701      0.18636         0.005858     -0.005260      0.017674
      5.79145     -1.16334      7.03445        -0.003669      0.001636     -0.001834
      5.84949      1.87971      6.21494        -0.006774      0.007344      0.001788
      1.33702      6.99420      4.59895         0.005481     -0.006302     -0.003578
      1.42753      2.26447      3.80084         0.016344      0.020506      0.016057
      5.86261     -0.74640      4.03106        -0.008158     -0.007241     -0.003685
      5.80902      4.47557      5.53847        -0.005552      0.002348     -0.016625
      5.87815      7.45417      1.91533        -0.006484     -0.005641      0.001320
      5.88619      2.78229      0.99169        -0.013736      0.023134     -0.008077
      4.09916      2.38422      4.13049         0.013880      0.017863      0.004177
      4.10580      7.04727      4.43387         0.000381     -0.012584     -0.000943
      4.17887      5.17763      0.04266        -0.000296      0.008659      0.011605
      3.18143      2.65881      1.25469        -0.001269      0.018540      0.001739
      3.03616      7.39086      1.69892        -0.002724     -0.012200      0.003985
      3.02230      4.64316      5.69597        -0.001261     -0.003156     -0.010337
      1.32473     -3.62900      7.13303         0.006442     -0.000250     -0.010592
      4.26699      3.24962      7.90466        -0.001734     -0.005878      0.000569
      4.27835     -3.40951      7.40513        -0.002755     -0.000739     -0.008890
      1.30376      3.14855      8.13760         0.006177     -0.009501      0.001467
      4.29031      0.17922      1.84215         0.001832     -0.008671      0.003134
      1.51682      0.53733      1.76695         0.032608     -0.009287      0.000038
      1.10996     -1.68776      8.38747        -0.001010     -0.003338      0.001952
      1.01801      0.06547      5.67720         0.000947      0.000634     -0.003290
      6.23972      0.11528      0.13439        -0.000559      0.004579      0.006048
      4.39819      0.10669      5.65828         0.001408     -0.001243     -0.002741
      2.78795      4.96268      8.53555        -0.002919      0.003996      0.007764
      6.07066      1.63617      8.46793        -0.000063      0.003530     -0.003012
      1.06199      3.30943      5.81676        -0.003040     -0.007284      0.001670
      6.09313     -3.04538      5.72752         0.000982      0.004623      0.004470
      1.10524     -1.45078      2.79653        -0.003811      0.013375     -0.001821
      0.15795      2.41676      2.47694        -0.021804     -0.031279     -0.009900
      2.69246     -3.15432      5.87797        -0.006954      0.011737      0.014027
      4.45957      3.19740      5.93094         0.004573     -0.016438      0.006884
      4.53284     -1.47270      2.90667         0.015465      0.022210      0.000028
      2.90320      1.39985      2.79342        -0.041960     -0.015295     -0.016411
      2.67352      1.80095      8.42972        -0.004650      0.010091     -0.011146
      4.45508     -1.65823      8.31207         0.016258     -0.017482      0.008174
      1.94207      4.85032      2.70076        -0.016601      0.006799     -0.003458
      5.12292      4.64351      2.91932         0.024499      0.001672      0.002545
 -----------------------------------------------------------------------------------
    total drift:                                0.009588     -0.003255     -0.010245
